# A molecule's splitting by DFT for S27: Fr3Pd5

Its self-consistent runs, the preliminary ones and those for corrections included. Energies and band edges depend on the cutoff and k-points, and different programs and functionals share no zero. A gap that is reported also takes in k-points off these meshes
| Program | Functional | Cutoff (eV) | Cell | Å³/atom | k-points | Energy (eV) | Band edges on its mesh (eV) | Pressure (GPa) | Largest force (eV/Å) |
| --- | --- | --- | --- | --- | --- | --- | --- | --- | --- |
| Our DFT code | r2scan | 500 | Fr6Pd10 | 35.467 | 11 | −158204.04029 |  | 0.643 | 0.1324 |
| Our DFT code | r2scan | 500 | Fr6Pd10 | 35.467 | 38 | −158203.91611 |  | 0.769 | 0.0028 |
| Our DFT code | r2scan | 500 | Fr6Pd10 | 35.467 | 38 | −158203.91614 |  | 0.766 | 0.0011 |
| Our DFT code | r2scan | 500 | Fr6Pd10 | 35.467 | 84 | −158203.94106 |  | 0.728 | 0.0060 |
| Our DFT code | r2scan | 500 | Pd10Fr6 | 80.551 | 15 | −158200.80919 |  | 0.013 | 0.1774 |
| Our DFT code | r2scan | 500 | H2 | 975.000 | 1 | −31.89127 | −10.8019 0.0807 | 0.000 | 0.0089 |
| Our DFT code | r2scan | 500 | Pd10Fr6H2 | 71.601 | 8 | −158232.62391 |  | 0.011 | 0.2280 |
| Our DFT code | r2scan | 500 | Pd10Fr6 | 80.551 | 8 | −158200.72579 |  | 0.016 | 0.2283 |
| Our DFT code | r2scan | 500 | Pd10Fr6H2 | 71.601 | 8 | −158232.62822 |  | 0.011 | 0.2278 |
| Our DFT code | r2scan | 500 | Pd10Fr6H2 | 71.601 | 8 | −158232.63448 |  | 0.011 | 0.2274 |
| Our DFT code | r2scan | 500 | Pd10Fr6H2 | 71.601 | 8 | −158232.64145 |  | 0.013 | 0.2269 |
| Our DFT code | r2scan | 500 | Pd10Fr6H2 | 71.601 | 8 | −158232.64495 |  | 0.016 | 0.2266 |
| Our DFT code | r2scan | 500 | Pd10Fr6H2 | 71.601 | 8 | −158232.64326 |  | 0.018 | 0.2274 |
| Our DFT code | r2scan | 500 | Pd10Fr6H2 | 71.601 | 8 | −158232.64069 |  | 0.025 | 0.2283 |
| Our DFT code | r2scan | 500 | Pd10Fr6H2 | 71.601 | 8 | −158232.62510 |  | 0.041 | 0.2249 |
| Our DFT code | r2scan | 500 | Pd10Fr6H2 | 71.601 | 8 | −158232.62261 |  | 0.054 | 0.2282 |
| Our DFT code | r2scan | 500 | Pd10Fr6H2 | 71.601 | 8 | −158232.60462 |  | 0.078 | 0.2354 |
| Our DFT code | r2scan | 500 | Pd10Fr6H2 | 71.601 | 8 | −158232.58571 |  | 0.072 | 0.2502 |
| Our DFT code | r2scan | 500 | Pd10Fr6H2 | 71.601 | 8 | −158232.76768 |  | −0.046 | 0.6428 |
| Our DFT code | r2scan | 500 | Pd10Fr6H2 | 71.601 | 8 | −158233.10032 |  | −0.012 | 0.4248 |
| Our DFT code | r2scan | 500 | Pd10Fr6H2 | 71.601 | 8 | −158233.32283 |  | 0.058 | 0.4935 |
| Our DFT code | r2scan | 500 | Pd10Fr6H2 | 71.601 | 8 | −158232.62397 |  | 0.088 | 0.2536 |
| Our DFT code | r2scan | 500 | Pd10Fr6H2 | 71.601 | 8 | −158232.63954 |  | 0.079 | 0.2580 |
| Our DFT code | r2scan | 500 | Pd10Fr6H2 | 71.601 | 8 | −158232.63902 |  | 0.085 | 0.2376 |
| Our DFT code | r2scan | 500 | Pd10Fr6H2 | 71.601 | 8 | −158232.64112 |  | 0.064 | 0.3923 |
| Our DFT code | r2scan | 500 | Pd10Fr6H2 | 71.601 | 8 | −158232.64303 |  | 0.071 | 0.2325 |
| Our DFT code | r2scan | 500 | Pd10Fr6H2 | 71.601 | 8 | −158232.64750 |  | 0.060 | 0.2325 |
| Our DFT code | r2scan | 500 | Pd10Fr6H2 | 71.601 | 8 | −158232.65054 |  | 0.060 | 0.2433 |
| Our DFT code | r2scan | 500 | Pd10Fr6H2 | 71.601 | 8 | −158232.65270 |  | 0.066 | 0.2278 |
| Our DFT code | r2scan | 500 | Pd10Fr6H2 | 71.601 | 8 | −158232.65492 |  | 0.065 | 0.2242 |
| Our DFT code | r2scan | 500 | Pd10Fr6H2 | 71.601 | 8 | −158232.65642 |  | 0.068 | 0.2207 |
| Our DFT code | r2scan | 500 | Pd10Fr6H2 | 71.601 | 8 | −158232.65842 |  | 0.064 | 0.2253 |
| Our DFT code | r2scan | 500 | Pd10Fr6H2 | 71.601 | 8 | −158232.62398 |  | 0.011 | 0.2280 |
| Our DFT code | r2scan | 500 | Pd10Fr6H2 | 71.601 | 8 | −158232.62819 |  | 0.011 | 0.2278 |
| Our DFT code | r2scan | 500 | Pd10Fr6H2 | 71.601 | 8 | −158232.63424 |  | 0.011 | 0.2275 |
| Our DFT code | r2scan | 500 | Pd10Fr6H2 | 71.601 | 8 | −158232.64135 |  | 0.013 | 0.2268 |
| Our DFT code | r2scan | 500 | Pd10Fr6H2 | 71.601 | 8 | −158232.64598 |  | 0.016 | 0.2264 |
| Our DFT code | r2scan | 500 | Pd10Fr6H2 | 71.601 | 8 | −158232.64580 |  | 0.018 | 0.2268 |
| Our DFT code | r2scan | 500 | Pd10Fr6H2 | 71.601 | 8 | −158232.64332 |  | 0.021 | 0.2278 |
| Our DFT code | r2scan | 500 | Pd10Fr6H2 | 71.601 | 8 | −158232.63460 |  | 0.034 | 0.2300 |
| Our DFT code | r2scan | 500 | Pd10Fr6H2 | 71.601 | 8 | −158232.62207 |  | 0.046 | 0.2404 |
| Our DFT code | r2scan | 500 | Pd10Fr6H2 | 71.601 | 8 | −158232.62209 |  | 0.060 | 0.2490 |
| Our DFT code | r2scan | 500 | Pd10Fr6H2 | 71.601 | 8 | −158232.66455 |  | 0.032 | 0.3718 |
| Our DFT code | r2scan | 500 | Pd10Fr6H2 | 71.601 | 8 | −158232.99397 |  | −0.065 | 0.5438 |
| Our DFT code | r2scan | 500 | Pd10Fr6H2 | 71.601 | 8 | −158233.14084 |  | 0.071 | 0.3274 |
| Our DFT code | r2scan | 500 | Pd10Fr6H2 | 71.601 | 8 | −158233.27706 |  | 0.046 | 0.6700 |
| Our DFT code | r2scan | 500 | Pd10Fr6H2 | 71.601 | 8 | −158232.62749 |  | 0.011 | 0.2279 |
| Our DFT code | r2scan | 500 | Pd10Fr6H2 | 71.601 | 8 | −158232.63470 |  | 0.011 | 0.2279 |
| Our DFT code | r2scan | 500 | Pd10Fr6H2 | 71.601 | 8 | −158232.64109 |  | 0.011 | 0.2273 |
| Our DFT code | r2scan | 500 | Pd10Fr6H2 | 71.601 | 8 | −158232.64991 |  | 0.013 | 0.2261 |
| Our DFT code | r2scan | 500 | Pd10Fr6H2 | 71.601 | 8 | −158232.66053 |  | 0.018 | 0.2237 |
| Our DFT code | r2scan | 500 | Pd10Fr6H2 | 71.601 | 8 | −158232.66856 |  | 0.028 | 0.2328 |
| Our DFT code | r2scan | 500 | Pd10Fr6H2 | 71.601 | 8 | −158232.66483 |  | 0.050 | 0.2662 |
| Our DFT code | r2scan | 500 | Pd10Fr6H2 | 71.601 | 8 | −158232.65462 |  | 0.063 | 0.3132 |
| Our DFT code | r2scan | 500 | Pd10Fr6H2 | 71.601 | 8 | −158232.64312 |  | 0.075 | 0.3440 |
| Our DFT code | r2scan | 500 | Pd10Fr6H2 | 71.601 | 8 | −158232.65888 |  | 0.032 | 0.3426 |
| Our DFT code | r2scan | 500 | Pd10Fr6H2 | 71.601 | 8 | −158232.80513 |  | −0.058 | 0.5304 |
| Our DFT code | r2scan | 500 | Pd10Fr6H2 | 71.601 | 8 | −158233.04694 |  | −0.058 | 0.5271 |
| Our DFT code | r2scan | 500 | Pd10Fr6H2 | 71.601 | 8 | −158233.14268 |  | 0.070 | 0.3790 |
| Our DFT code | r2scan | 500 | Pd10Fr6H2 | 71.601 | 8 | −158233.29914 |  | 0.062 | 0.6501 |
| Our DFT code | r2scan | 500 | Pd10Fr6H2 | 71.601 | 8 | −158232.63074 |  | 0.011 | 0.2286 |
| Our DFT code | r2scan | 500 | Pd10Fr6H2 | 71.601 | 8 | −158232.63596 |  | 0.011 | 0.2287 |
| Our DFT code | r2scan | 500 | Pd10Fr6H2 | 71.601 | 8 | −158232.64483 |  | 0.012 | 0.2285 |
| Our DFT code | r2scan | 500 | Pd10Fr6H2 | 71.601 | 8 | −158232.65581 |  | 0.015 | 0.2280 |
| Our DFT code | r2scan | 500 | Pd10Fr6H2 | 71.601 | 8 | −158232.66493 |  | 0.017 | 0.2270 |
| Our DFT code | r2scan | 500 | Pd10Fr6H2 | 71.601 | 8 | −158232.66565 |  | 0.023 | 0.2252 |
| Our DFT code | r2scan | 500 | Pd10Fr6H2 | 71.601 | 8 | −158232.65702 |  | 0.031 | 0.2237 |
| Our DFT code | r2scan | 500 | Pd10Fr6H2 | 71.601 | 8 | −158232.66089 |  | 0.037 | 0.2244 |
| Our DFT code | r2scan | 500 | Pd10Fr6H2 | 71.601 | 8 | −158232.69099 |  | 0.040 | 0.2995 |
| Our DFT code | r2scan | 500 | Pd10Fr6H2 | 71.601 | 8 | −158232.78604 |  | 0.039 | 0.6406 |
| Our DFT code | r2scan | 500 | Pd10Fr6H2 | 71.601 | 8 | −158233.01057 |  | 0.067 | 1.0242 |
| Our DFT code | r2scan | 500 | Pd10Fr6H2 | 71.601 | 8 | −158233.15605 |  | 0.156 | 0.5476 |
| Our DFT code | r2scan | 500 | Pd10Fr6H2 | 71.601 | 8 | −158233.19494 |  | 0.139 | 0.5736 |
| Our DFT code | r2scan | 500 | Pd10Fr6H2 | 71.601 | 8 | −158233.32420 |  | 0.140 | 0.6007 |
| Our DFT code | r2scan | 500 | Pd10Fr6H2 | 71.601 | 8 | −158232.62577 |  | 0.011 | 0.2286 |
| Our DFT code | r2scan | 500 | Pd10Fr6H2 | 71.601 | 8 | −158232.63073 |  | 0.011 | 0.2287 |
| Our DFT code | r2scan | 500 | Pd10Fr6H2 | 71.601 | 8 | −158232.63773 |  | 0.011 | 0.2289 |
| Our DFT code | r2scan | 500 | Pd10Fr6H2 | 71.601 | 8 | −158232.64633 |  | 0.013 | 0.2290 |
| Our DFT code | r2scan | 500 | Pd10Fr6H2 | 71.601 | 8 | −158232.65327 |  | 0.020 | 0.2290 |
| Our DFT code | r2scan | 500 | Pd10Fr6H2 | 71.601 | 8 | −158232.65144 |  | 0.026 | 0.2272 |
| Our DFT code | r2scan | 500 | Pd10Fr6H2 | 71.601 | 8 | −158232.64441 |  | 0.031 | 0.2245 |
| Our DFT code | r2scan | 500 | Pd10Fr6H2 | 71.601 | 8 | −158232.64100 |  | 0.036 | 0.2224 |
| Our DFT code | r2scan | 500 | Pd10Fr6H2 | 71.601 | 8 | −158232.64589 |  | 0.039 | 0.2219 |
| Our DFT code | r2scan | 500 | Pd10Fr6H2 | 71.601 | 8 | −158232.67493 |  | 0.044 | 0.2637 |
| Our DFT code | r2scan | 500 | Pd10Fr6H2 | 71.601 | 8 | −158232.80386 |  | 0.048 | 0.7030 |
| Our DFT code | r2scan | 500 | Pd10Fr6H2 | 71.601 | 8 | −158233.11393 |  | 0.096 | 0.8562 |
| Our DFT code | r2scan | 500 | Pd10Fr6H2 | 71.601 | 8 | −158233.22335 |  | 0.137 | 0.5333 |
| Our DFT code | r2scan | 500 | Pd10Fr6H2 | 71.601 | 8 | −158233.32217 |  | 0.120 | 0.5457 |
| Our DFT code | r2scan | 500 | Pd10Fr6H2 | 71.601 | 8 | −158232.63451 |  | 0.011 | 0.2286 |
| Our DFT code | r2scan | 500 | Pd10Fr6H2 | 71.601 | 8 | −158232.64390 |  | 0.011 | 0.2288 |
| Our DFT code | r2scan | 500 | Pd10Fr6H2 | 71.601 | 8 | −158232.66129 |  | 0.010 | 0.2287 |
| Our DFT code | r2scan | 500 | Pd10Fr6H2 | 71.601 | 8 | −158232.67838 |  | 0.017 | 0.2274 |
| Our DFT code | r2scan | 500 | Pd10Fr6H2 | 71.601 | 8 | −158232.68239 |  | 0.045 | 0.2205 |
| Our DFT code | r2scan | 500 | Pd10Fr6H2 | 71.601 | 8 | −158232.64893 |  | 0.064 | 0.2135 |
| Our DFT code | r2scan | 500 | Pd10Fr6H2 | 71.601 | 8 | −158232.81769 |  | 0.071 | 0.9828 |
| Our DFT code | r2scan | 500 | Pd10Fr6H2 | 71.601 | 8 | −158233.07317 |  | 0.147 | 0.7656 |
| Our DFT code | r2scan | 500 | Pd10Fr6H2 | 71.601 | 8 | −158233.27579 |  | 0.121 | 1.0929 |
| Our DFT code | r2scan | 500 | Pd10Fr6H2 | 71.601 | 8 | −158233.61516 |  | 0.193 | 0.5349 |
| Our DFT code | r2scan | 500 | Pd10Fr6H2 | 71.601 | 8 | −158233.48666 |  | 0.115 | 0.7025 |
| Our DFT code | r2scan | 500 | Pd10Fr6H2 | 71.601 | 8 | −158233.06324 |  | 0.141 | 0.5782 |
| Our DFT code | r2scan | 500 | Pd10Fr6H2 | 71.601 | 8 | −158233.14896 |  | 0.173 | 0.5644 |
| Our DFT code | r2scan | 500 | Pd10Fr6H2 | 71.601 | 8 | −158233.35543 |  | 0.169 | 0.6252 |
| Our DFT code | r2scan | 500 | Pd10Fr6H2 | 71.601 | 8 | −158232.66178 |  | 0.043 | 0.6560 |
| Our DFT code | r2scan | 500 | Pd10Fr6H2 | 71.601 | 8 | −158232.66889 |  | 0.058 | 0.2012 |
| Our DFT code | r2scan | 500 | Pd10Fr6H2 | 71.601 | 8 | −158232.67410 |  | 0.052 | 0.2031 |
| Our DFT code | r2scan | 500 | Pd10Fr6H2 | 71.601 | 8 | −158232.68197 |  | 0.032 | 0.3212 |
| Our DFT code | r2scan | 500 | Pd10Fr6H2 | 71.601 | 8 | −158232.68521 |  | 0.049 | 0.2121 |
| Our DFT code | r2scan | 500 | Pd10Fr6H2 | 71.601 | 8 | −158232.69056 |  | 0.048 | 0.2135 |
| Our DFT code | r2scan | 500 | Pd10Fr6H2 | 71.601 | 8 | −158232.69399 |  | 0.058 | 0.2292 |
| Our DFT code | r2scan | 500 | Pd10Fr6H2 | 71.601 | 8 | −158232.69527 |  | 0.066 | 0.2118 |
| Our DFT code | r2scan | 500 | Pd10Fr6H2 | 71.601 | 8 | −158232.69603 |  | 0.065 | 0.2115 |
| Our DFT code | r2scan | 500 | Pd10Fr6H2 | 71.601 | 8 | −158232.69603 |  | 0.072 | 0.2129 |
| Our DFT code | r2scan | 500 | Pd10Fr6H2 | 71.601 | 8 | −158233.10781 |  | 0.121 | 0.8295 |
| Our DFT code | r2scan | 500 | Pd10Fr6H2 | 71.601 | 8 | −158232.59282 |  | 0.110 | 0.2495 |
| Our DFT code | r2scan | 500 | Pd10Fr6H2 | 71.601 | 8 | −158232.69916 |  | 0.048 | 0.2227 |
| Our DFT code | r2scan | 500 | Pd10Fr6H2 | 71.601 | 8 | −158232.68479 |  | 0.040 | 0.2244 |
| Our DFT code | r2scan | 500 | Pd10Fr6H2 | 71.601 | 8 | −158232.64225 |  | 0.043 | 0.2263 |
| Our DFT code | r2scan | 500 | Pd10Fr6H2 | 71.601 | 8 | −158234.08936 |  | 0.156 | 0.1598 |
| Our DFT code | r2scan | 500 | Pd10Fr6H2 | 71.601 | 8 | −158234.08966 |  | 0.169 | 0.1449 |
| Our DFT code | r2scan | 500 | Pd10Fr6H2 | 71.601 | 21 | −158232.69187 |  | 0.064 | 0.1732 |
| Our DFT code | r2scan | 500 | Pd10Fr6 | 80.551 | 21 | −158200.72991 |  | 0.014 | 0.1908 |
| Our DFT code | r2scan | 500 | Pd10Fr6 | 80.551 | 8 | −158200.73038 |  | 0.045 | 0.2308 |
| Our DFT code | r2scan | 500 | Pd10Fr6H2 | 71.601 | 21 | −158234.04987 |  | 0.165 | 0.0993 |

Further known sources of error: the slab's atoms that were held still.
